# The study of self-trapping for S39: CsPoF3

Its other runs
| Program | Run | Functional | Cutoff or basis | Atoms | k-mesh | Energy (eV) | Levels round the gap (eV) |
| --- | --- | --- | --- | --- | --- | --- | --- |
| VASP | supercell | pbesol | 300 eV | 80 | one point | −342.98263 | 1.913 2.183 2.726 3.600 |
| VASP | supercell | r2scan+rvv10 | 420 eV | 80 | one point | −1666.33015 | 1.649 1.940 2.716 3.626 |
| VASP | supercell distorted for a carrier | pbesol | 300 eV | 80 | one point | −342.84756 | 2.164 2.437 2.932 3.845 |
| VASP | supercell distorted for a carrier | pbesol | 300 eV | 80 | one point | −342.81603 | 2.185 2.467 2.931 3.878 |
| VASP | supercell distorted for a carrier | pbesol | 300 eV | 80 | one point | −342.61776 | 2.225 2.526 3.018 3.846 |
| VASP | supercell distorted for a carrier | pbesol | 300 eV | 80 | one point | −342.78724 | 2.209 2.487 2.957 3.889 |
| VASP | supercell distorted for a carrier | pbesol | 300 eV | 80 | one point | −342.62359 | 2.179 2.483 2.935 3.811 |
| VASP | supercell distorted for a carrier | pbesol | 300 eV | 80 | one point | −342.82813 | 2.171 2.452 2.930 3.859 |
| VASP | supercell distorted for a carrier | pbesol | 300 eV | 80 | one point | −342.79336 | 2.020 2.313 2.851 3.686 |
| VASP | supercell distorted for a carrier | r2scan+rvv10 | 420 eV | 80 | one point | −1665.95271 | 1.958 2.280 3.016 3.914 |
| VASP | supercell distorted for a carrier | r2scan+rvv10 | 420 eV | 80 | one point | −1666.05454 | 1.999 2.299 3.049 3.975 |
| VASP | supercell | pbesol | 300 eV | 80 | one point | −342.98356 | 1.929 2.199 2.756 3.614 |
| VASP | supercell | pbesol | 300 eV | 80 | one point | −342.98138 | 1.915 2.182 2.733 3.605 |
